# Excerpts of the DFT runs: SbWS4F

Calculated with VASP (r²SCAN+rVV10).

The nominal charges in SbWS4F are Sb +3, W +6, S -2 and F -1.

VASP, the last line of OSZICAR for every state that had DFT:
polymorph S2, state S2, 42 atoms: 1 F= -.71301829E+03 E0= -.71301829E+03  d E =-.285744E-14
    E0 / atoms = -713.01829 / 42 = -16.97663 eV
polymorph S1, state S1, 42 atoms: 1 F= -.71300944E+03 E0= -.71300944E+03  d E =-.854096E-44
    E0 / atoms = -713.00944 / 42 = -16.97642 eV
polymorph S8, state S8, 42 atoms: 1 F= -.71296673E+03 E0= -.71296673E+03  d E =-.291151E-15
    E0 / atoms = -712.96673 / 42 = -16.97540 eV
polymorph S6, state S6, 42 atoms: 1 F= -.71294367E+03 E0= -.71294367E+03  d E =-.563530E-21
    E0 / atoms = -712.94367 / 42 = -16.97485 eV
polymorph S7, state S7, 42 atoms: 1 F= -.71294186E+03 E0= -.71294186E+03  d E =-.681731E-36
    E0 / atoms = -712.94186 / 42 = -16.97481 eV
polymorph S5, state S5, 42 atoms: 1 F= -.71293560E+03 E0= -.71293560E+03  d E =-.371313E-22
    E0 / atoms = -712.93560 / 42 = -16.97466 eV
polymorph S2, state S14, 42 atoms: 1 F= -.71292940E+03 E0= -.71292940E+03  d E =-.281973E-33
    E0 / atoms = -712.92940 / 42 = -16.97451 eV
polymorph S3, state S3, 42 atoms: 1 F= -.71292355E+03 E0= -.71292355E+03  d E =-.279044E-73
    E0 / atoms = -712.92355 / 42 = -16.97437 eV
polymorph S4, state S4, 42 atoms: 1 F= -.71292222E+03 E0= -.71292222E+03  d E =-.105047E-77
    E0 / atoms = -712.92222 / 42 = -16.97434 eV
polymorph S13, state S13, 42 atoms: 1 F= -.71290292E+03 E0= -.71290292E+03  d E =-.472554E-35
    E0 / atoms = -712.90292 / 42 = -16.97388 eV
polymorph S12, state S12, 42 atoms: 1 F= -.71289946E+03 E0= -.71289946E+03  d E =-.115190E-23
    E0 / atoms = -712.89946 / 42 = -16.97380 eV
polymorph S27, state S27, 42 atoms: 1 F= -.71286354E+03 E0= -.71286354E+03  d E =-.423151E-13
    E0 / atoms = -712.86354 / 42 = -16.97294 eV
polymorph S35, state S35, 42 atoms: 1 F= -.71275727E+03 E0= -.71275727E+03  d E =-.355851E-16
    E0 / atoms = -712.75727 / 42 = -16.97041 eV
polymorph S52, state S52, 42 atoms: 1 F= -.71270216E+03 E0= -.71270216E+03  d E =-.219894E-63
    E0 / atoms = -712.70216 / 42 = -16.96910 eV
The same for the competing phases that are in no reaction up to 1200 K:
SSb (a lone molecule), 2 atoms: 1 F= -.30974711E+02 E0= -.30974711E+02  d E =-.368026E-14  mag=     1.0000
    E0 / atoms = -30.97471 / 2 = -15.48736 eV
S4Sb4 (a lone molecule), 8 atoms: 1 F= -.13272694E+03 E0= -.13272694E+03  d E =-.430419E-13
    E0 / atoms = -132.72694 / 8 = -16.59087 eV

VASP's OSZICAR for state S2:
       N       E                     dE             d eps       ncg     rms          rms(c)
DAV:   1    -0.714161879543E+03   -0.71416E+03   -0.11976E+01 10610   0.184E+01    0.755E+01
DAV:   2    -0.712958264925E+03    0.12036E+01   -0.24710E+00 12050   0.913E+00    0.461E+01
DAV:   3    -0.713073598385E+03   -0.11533E+00   -0.52482E-01 12490   0.497E+00    0.499E+00
DAV:   4    -0.713024038887E+03    0.49559E-01   -0.18107E-01 12220   0.226E+00    0.117E+00
DAV:   5    -0.713019036222E+03    0.50027E-02   -0.54447E-02 12480   0.116E+00    0.997E-01
DAV:   6    -0.713019025476E+03    0.10745E-04   -0.99045E-03 12530   0.457E-01    0.921E-01
DAV:   7    -0.713018323829E+03    0.70165E-03   -0.26372E-03 12050   0.209E-01    0.334E-01
DAV:   8    -0.713018329616E+03   -0.57872E-05   -0.11952E-03 11200   0.139E-01    0.116E-01
DAV:   9    -0.713018314908E+03    0.14708E-04   -0.23121E-04 10040   0.775E-02    0.406E-02
DAV:  10    -0.713018297777E+03    0.17130E-04   -0.24652E-05  5880   0.516E-02    0.422E-02
DAV:  11    -0.713018291903E+03    0.58739E-05   -0.25927E-05  5720   0.569E-02
   1 F= -.71301829E+03 E0= -.71301829E+03  d E =-.285744E-14

VASP's OUTCAR for state S2, positions and forces, with the atoms in the order F F F F F F S S S S S S S S S S S S S S S S S S S S S S S S Sb Sb Sb Sb Sb Sb W W W W W W:
 POSITION                                       TOTAL-FORCE (eV/Angst)
 -----------------------------------------------------------------------------------
      2.17298      8.79043      7.99883        -0.002446     -0.001084     -0.003313
      6.37211      1.32205      9.37594        -0.006517      0.008470     -0.003210
      5.02009      8.86717      7.99053        -0.008509     -0.006979     -0.003226
      2.20327      6.46442      9.34467         0.002729      0.002955     -0.000283
      3.49383      4.51470      7.97858         0.005631      0.000503      0.000508
      4.86572      6.39833      9.36260         0.004287      0.002739      0.000497
      5.68904      7.30673     12.65831         0.004409      0.004084     -0.001357
      3.65321      3.24998     10.57952        -0.006769     -0.000043      0.007901
      3.95532      0.52080      4.57016         0.009736     -0.002500     -0.000715
      3.62290      7.71716     12.49760        -0.002605     -0.000751      0.000365
      6.42371      2.22872     12.43068         0.006843      0.007372     -0.010900
      3.42813      3.59044      4.91720        -0.013395     -0.007884      0.012877
      5.87648      5.29265     12.79095         0.001485     -0.002059      0.001011
      6.36843      6.05597      6.26593         0.002082      0.002917      0.002415
      7.54556     10.72306     15.84282        -0.000582     -0.000604     -0.006235
      4.77552      2.87711     15.85280         0.000731      0.000134     -0.008521
      2.35519      1.27182      1.50936         0.000441      0.000881      0.010074
      5.12008      2.83399      1.51431         0.000126      0.000183      0.008238
      7.53578      7.57952     15.85274        -0.000440     -0.000447     -0.007972
      2.37835      7.56349      1.50013         0.000651     -0.000565      0.009248
      0.72877      7.53323      4.84071         0.006559      0.001300     -0.000511
      3.51391      9.19938     11.07407        -0.001852      0.001613     -0.000029
      6.20070      2.56748      6.76345         0.005935     -0.000234     -0.008622
      4.16759      7.93952      4.70302        -0.005469     -0.005608      0.001459
      4.79219      9.15697     15.83902         0.000039     -0.000372     -0.009061
      7.53051      4.44613     15.85421        -0.001462      0.001810     -0.006316
      5.14480      9.12933      1.48809         0.000804     -0.000045      0.008029
      2.37284      4.41860      1.50850         0.001789      0.000198      0.006022
      4.77219      6.01791     15.86435         0.001848     -0.000092     -0.007965
      5.12852      5.99003      1.51590         0.000481     -0.000394      0.008135
      6.34959      8.81435      9.44659        -0.001208     -0.014514      0.008802
      3.77271      1.89034      6.68970        -0.010555      0.004321     -0.004390
      6.07793      3.93655     10.66440         0.007292     -0.002144      0.000732
      3.38076      1.86011     12.52320        -0.000700     -0.000755     -0.002405
      0.96086      3.96019      4.82082         0.000161      0.007362     -0.008324
      3.53799      6.45491      7.90494        -0.006030      0.009104      0.003282
      2.93817      2.86852     17.41038         0.000144     -0.002694      0.000720
      5.70514      7.59241     17.41671         0.000573     -0.002555     -0.000536
      2.95743      9.14920     17.40444         0.000918     -0.001465      0.000500
      5.69607      4.44428     17.42134         0.000535      0.000009      0.001254
      2.94024      6.01070     17.42309         0.001037     -0.000461      0.000172
      5.71020     10.73268     17.40695         0.001276     -0.001706      0.001650
 -----------------------------------------------------------------------------------
    total drift:                               -0.012005      0.025064      0.018784
